# Thermoelectric transport: RbCu2BO3, polymorph S1

The nominal charges in RbCu2BO3 are Rb +1, Cu +1, B +3 and O -2.

Seebeck coefficient from the bands alone at 300 K, by net doping, for S1 with a gap of 4.52 eV, in μV/K (VASP, r²SCAN without spin–orbit coupling; BoltzTraP2; ± is the largest change with a tenth of the k-points left out)
| State | Carriers | 10¹⁸ per cm³ | 10¹⁹ | 10²⁰ | 10¹⁹, with the rate following the density of states |
| --- | --- | --- | --- | --- | --- |
| S1 | holes | +639 | +441 ± 1 | +248 | +387 |
| S1 | electrons | −528 | −331 ± 1 | −147 | −289 |

No power factor or zT
Neither is given for holes and electrons, since their scattering wasn't calculated.
